# A search for the first reaction for F1-1: Ce2CuSi3S9F

Its self-consistent runs, the preliminary ones and those for corrections included. Energies and band edges depend on the program, functional, cutoff and k-points. VASP's pressures are less well converged than its energies
| Program | Functional | Cutoff (eV) | Cell | Å³/atom | k-points | Energy (eV) | Pressure (GPa) | Largest force (eV/Å) |
| --- | --- | --- | --- | --- | --- | --- | --- | --- |
| VASP | r2scan+rvv10 (spin) | 500 | Cu16Si4 | 11.700 | 4 | −205.63781 |  | 0.0251 |
| VASP | r2scan+rvv10 | 600 | Cu16Si4 | 11.543 | 6 | −205.21477 | 0.151 | 0.0025 |
| VASP | r2scan+rvv10 (spin) | 500 | Cu16Si4 | 11.543 | 11 | −205.45638 |  | 0.2121 |
| VASP | r2scan+rvv10 | 500 | Cu16Si4 | 11.543 | 11 | −205.45639 |  | 0.2121 |
| VASP | r2scan+rvv10 | 600 | Cu16Si4 | 11.543 | 22 | −205.35498 | −0.028 | 0.1921 |
| VASP | r2scan+rvv10 (spin) | 500 | Si4S8 | 24.853 | 9 | −106.35600 |  | 0.0833 |
| VASP | r2scan+rvv10 | 600 | Si4S8 | 22.899 | 6 | −106.43515 | 0.018 | 0.0068 |
| VASP | r2scan+rvv10 | 600 | Si4S8 | 22.821 | 7 | −106.44437 | 0.019 | 0.0027 |
| VASP | r2scan+rvv10 | 600 | Si4S8 | 22.821 | 28 | −106.44898 | 0.081 | 0.0061 |
| VASP | r2scan+rvv10 (spin) | 500 | Cu5Si2S7 | 17.419 | 11 | −132.75445 |  | 0.1112 |
| VASP | r2scan+rvv10 | 600 | Cu5Si2S7 | 17.182 | 12 | −132.78664 | 0.004 | 0.0155 |
| VASP | r2scan+rvv10 (spin) | 500 | Cu5Si2S7 | 17.182 | 35 | −132.77059 |  | 0.0468 |
| VASP | r2scan+rvv10 | 500 | Cu5Si2S7 | 17.182 | 35 | −132.77059 |  | 0.0463 |
| VASP | r2scan+rvv10 | 600 | Cu5Si2S7 | 17.182 | 58 | −132.75228 | 0.090 | 0.0596 |
| VASP | r2scan+rvv10 (spin) | 500 | Ce6Si2Cu2S14 | 22.105 | 6 | −375.72164 |  | 0.1084 |
| VASP | r2scan+rvv10 (spin) | 600 | Ce6Si2Cu2S14 | 21.690 | 6 | −375.81417 | −0.012 | 0.0063 |
| VASP | r2scan+rvv10 (spin) | 600 | Ce6Si2Cu2S14 | 21.690 | 16 | −375.81112 | 0.152 | 0.0043 |
| VASP | r2scan+rvv10 | 500 | Ce6Si2Cu2S14 | 21.690 | 9 | −372.20827 |  | 0.2024 |
| VASP | r2scan+rvv10 (spin) | 500 | Ce6Si2Cu2S14 | 21.690 | 9 | −375.77816 |  | 0.0119 |
| VASP | r2scan+rvv10 (spin) | 500 | Ce6Si2Cu2S14 | 21.690 | 9 | −375.77586 |  | 0.0332 |
| VASP | r2scan+rvv10 (spin) | 500 | Ce6Si2Cu2S14 | 21.690 | 15 | −375.77693 |  | 0.0307 |
| VASP | r2scan+rvv10 (spin) | 600 | Ce6Si2Cu2S14 | 21.690 | 9 | −375.80695 | 0.113 | 0.0061 |
| VASP | r2scan+rvv10 (spin) | 500 | Si2S4 | 27.699 | 11 | −53.10317 |  | 0.0246 |
| VASP | r2scan+rvv10 | 600 | Si2S4 | 24.279 | 8 | −53.18074 | 0.004 | 0.0025 |
| VASP | r2scan+rvv10 | 600 | Si2S4 | 24.246 | 8 | −53.18081 | 0.006 | 0.0011 |
| VASP | r2scan+rvv10 | 600 | Si2S4 | 24.246 | 30 | −53.17896 | 0.072 | 0.0045 |
| VASP | r2scan+rvv10 (spin) | 500 | Si4Cu10S14 | 17.481 | 6 | −265.29824 |  | 0.1703 |
| VASP | r2scan+rvv10 | 600 | Si4Cu10S14 | 17.214 | 11 | −265.29843 | 0.005 | 0.0203 |
| VASP | r2scan+rvv10 (spin) | 500 | Si4Cu10S14 | 17.214 | 18 | −265.31546 |  | 0.0292 |
| VASP | r2scan+rvv10 | 500 | Si4Cu10S14 | 17.214 | 18 | −265.31547 |  | 0.0284 |
| VASP | r2scan+rvv10 | 600 | Si4Cu10S14 | 17.214 | 36 | −265.28272 | 0.033 | 0.0246 |
| VASP | r2scan+rvv10 (spin) | 500 | Si6N8 | 10.392 | 12 | −142.76376 |  | 0.0188 |
| VASP | r2scan+rvv10 | 600 | Si6N8 | 10.355 | 8 | −142.75954 | 0.007 | 0.0038 |
| VASP | r2scan+rvv10 | 600 | Si6N8 | 10.355 | 24 | −142.77271 | 0.029 | 0.0077 |
| VASP | r2scan+rvv10 (spin) | 500 | Cu3Si1S4 | 17.395 | 8 | −76.10761 |  | 0.1190 |
| VASP | r2scan+rvv10 | 600 | Cu3Si1S4 | 17.201 | 12 | −76.01543 | 0.013 | 0.0098 |
| VASP | r2scan+rvv10 (spin) | 500 | Cu3Si1S4 | 17.201 | 27 | −76.01152 |  | 0.0584 |
| VASP | r2scan+rvv10 | 500 | Cu3Si1S4 | 17.201 | 27 | −76.01152 |  | 0.0598 |
| VASP | r2scan+rvv10 | 600 | Cu3Si1S4 | 17.201 | 48 | −76.00101 | 0.069 | 0.0548 |
| VASP | r2scan+rvv10 (spin) | 500 | Ce6Cu1Si2S14 | 22.643 | 6 | −364.36941 |  | 0.1821 |
| VASP | r2scan+rvv10 (spin) | 600 | Ce6Cu1Si2S14 | 21.913 | 6 | −364.53010 | −0.039 | 0.0182 |
| VASP | r2scan+rvv10 | 500 | Ce6Cu1Si2S14 | 21.913 | 16 | −361.90749 |  | 0.2793 |
| VASP | r2scan+rvv10 (spin) | 500 | Ce6Cu1Si2S14 | 21.913 | 16 | −364.44093 |  | 0.0680 |
| VASP | r2scan+rvv10 (spin) | 500 | Ce6Cu1Si2S14 | 21.913 | 16 | −364.41440 |  | 0.0699 |
| VASP | r2scan+rvv10 (spin) | 500 | Ce6Cu1Si2S14 | 21.913 | 40 | −364.46751 |  | 0.0404 |
| VASP | r2scan+rvv10 (spin) | 500 | Ce2S6 | 26.405 | 10 | −120.61567 |  | 0.1819 |
| VASP | r2scan+rvv10 (spin) | 600 | Ce2S6 | 24.364 | 10 | −120.73181 | 0.027 | 0.0206 |
| VASP | r2scan+rvv10 (spin) | 600 | Ce2S6 | 24.305 | 10 | −120.73205 | 0.002 | 0.0043 |
| VASP | r2scan+rvv10 | 600 | Ce2S6 | 24.353 | 12 | −120.73164 | −0.032 | 0.0042 |
| VASP | r2scan+rvv10 | 600 | Ce2S6 | 24.353 | 46 | −120.73234 | 0.072 | 0.0060 |
| VASP | r2scan+rvv10 | 600 | Ce2S6 | 24.353 | 35 | −120.73231 | 0.074 | 0.0062 |
| VASP | r2scan+rvv10 (spin) | 500 | Si12S24 | 23.171 | 4 | −318.92089 |  | 0.1266 |
| VASP | r2scan+rvv10 | 600 | Si12S24 | 21.969 | 3 | −319.08913 | 0.012 | 0.0036 |
| VASP | r2scan+rvv10 | 600 | Si12S24 | 21.969 | 12 | −319.13058 | 0.066 | 0.0112 |
| VASP | r2scan+rvv10 (spin) | 500 | Ce8Si6S24 | 22.970 | 4 | −548.73020 |  | 0.0877 |
| VASP | r2scan+rvv10 (spin) | 600 | Ce8Si6S24 | 22.266 | 4 | −548.95453 | 0.036 | 0.0128 |
| VASP | r2scan+rvv10 (spin) | 600 | Ce8Si6S24 | 22.266 | 10 | −548.96147 | 0.111 | 0.0126 |
| VASP | r2scan+rvv10 | 500 | Ce8Si6S24 | 22.266 | 6 | −543.70112 |  | 0.1872 |
| VASP | r2scan+rvv10 (spin) | 500 | Ce8Si6S24 | 22.266 | 6 | −548.89436 |  | 0.0111 |
| VASP | r2scan+rvv10 (spin) | 500 | Ce8Si6S24 | 22.266 | 6 | −548.88226 |  | 0.0126 |
| VASP | r2scan+rvv10 (spin) | 500 | Ce8Si6S24 | 22.266 | 6 | −548.78621 |  | 0.0631 |
| VASP | r2scan+rvv10 (spin) | 500 | Ce8Si6S24 | 22.266 | 6 | −548.78229 |  | 0.0634 |
| VASP | r2scan+rvv10 (spin) | 600 | Ce8Si6S24 | 22.266 | 8 | −548.96136 | 0.110 | 0.0128 |
